# Carrier masses: Ba5MgZnFeAgBr18, polymorph S40

The nominal charges in Ba5MgZnFeAgBr18 are Ba +2, Mg +2, Zn +2, Fe +2, Ag +2 and Br -1.

Band edges (VASP, r²SCAN+U without spin–orbit coupling; interpolated by BoltzTraP2)
| State | Share that it stands for at 300 K | k-points | Valence top (eV) | Conduction bottom (eV) | Gap (eV) | Fit's miss at held-out points (meV) |
| --- | --- | --- | --- | --- | --- | --- |
| S40 | 1.00 | 76 | 1.108 | 2.282 | 1.174 | 0.3 |
| S27 | 0.00 | 52 | 1.260 | 2.310 | 1.050 | 0.2 |

Shares
S27 has no share of its own, and was run because its static energy is the polymorph's lowest.

Spins
U − J is 2.4 eV on Fe d, as fixed by matching HSE06's moment in this compound. For S40: The moments were started parallel, which needn't be the lowest order, and the cell ended with 5.0 μB. That state is kept at every temperature. That parts the two spins' edges by 3 meV for holes and over 1.2 eV for electrons. For S27: The moments were started opposed, as in the lowest of the calculated orders that fit this cell, and the cell ended with 0.0 μB. That state is kept at every temperature. So these orderings differ in spin order too, which may cause some of the differences between their values. Once heat disorders the moments both spins would count alike, which can double a band's effective density of states and add up to (k/e) ln 2 to the size of its Seebeck coefficient.

Effective masses at 300 K and a net doping of 10¹⁷ per cm³, in mₑ (BoltzTraP2; the conductivity mass is the harmonic mean of three perpendicular axes; k and [u v w], a lattice direction within 8°, refer to the cell that was run, which may be oblique and unlike the conventional one, and directions in round brackets are Cartesian in its frame; ± is the largest change with a tenth of the k-points left out)
| State | Carriers | Edge at k | Valleys there, with spin | Band's width (eV) | Conductivity mass | Lightest | Heaviest | Density-of-states mass |
| --- | --- | --- | --- | --- | --- | --- | --- | --- |
| S40 | holes | (0, 0.5, 0.5) | 2 | 0.04 | over 30 | over 30 along [0 0 1] | over 30 along (−0.26, 0.92, −0.28) | flat |
| S40 | electrons | (0.5, 0.5, 0.5) | 1 | 0.02 | over 30 | over 30 along [2 1 0] | over 30 along (−0.05, −0.02, 1.00) | flat |
| S27 | holes | (0.5, 0.5, 0.5) | 2 | 0.01 | over 30 | over 30 along [2 −1 1] | over 30 along (0.50, 0.83, 0.24) | flat |
| S27 | electrons | (0, 0, 0) | 1 | 0.00 | over 30 | over 30 along (0.72, −0.69, 0.00) | over 30 along [0 0 1] | flat |

The undoped crystal, with the gap for atoms at rest as these bands have it
| State | T (K) | Gap (eV) | N_c (per cm³) | N_v (per cm³) | Carriers of each kind (per cm³) |
| --- | --- | --- | --- | --- | --- |
| S40 | 300 | 1.17 | 1.3×10²¹ | 9.6×10²⁰ | 1.6×10¹¹ |
| S40 | 600 | 1.17 | 2.0×10²¹ | 1.5×10²¹ | 2.0×10¹⁶ |
| S40 | 900 | 1.17 | 2.6×10²¹ | 1.7×10²¹ | 1.1×10¹⁸ |
| S27 | 300 | 1.05 | 1.1×10²¹ | 1.3×10²¹ | 1.8×10¹² |
| S27 | 600 | 1.05 | 1.3×10²¹ | 1.7×10²¹ | 5.7×10¹⁶ |
| S27 | 900 | 1.05 | 1.5×10²¹ | 1.9×10²¹ | 1.9×10¹⁸ |

No mobility from the Boltzmann equation
For holes and electrons in S40 and S27: Moments that heat has disordered would scatter the carriers and change their bands, which this calculation leaves out.

The open shells' filling is the one in which this run settled, from one start. If another filling lies lower, the gap and the bands' widths could differ.

Wall time and hardware
VASP, r²SCAN+U, the density and the bands at 52 k-points, with their fit; 54 atoms; 18078 s on 60 CPUs (Intel Xeon)
BoltzTraP2, four fits of the bands with their transport sums; 54 atoms; 14 s on 4 CPUs (Intel Xeon @ 2.80GHz)
BoltzTraP2, one fit with the sums for the Hall factor; 54 atoms; 9 s on 16 CPUs (Intel Xeon @ 2.80GHz)
